# A shear to the peak of the stress for S1: Ga3CoCl6

Its self-consistent runs, the preliminary ones and those for corrections included. Energies and band edges depend on the cutoff and k-points, and different programs and functionals share no zero. A gap that is reported also takes in k-points off these meshes
| Program | Functional | Cutoff (eV) | Cell | Å³/atom | k-points | Energy (eV) | Band edges on its mesh (eV) | Pressure (GPa) | Largest force (eV/Å) |
| --- | --- | --- | --- | --- | --- | --- | --- | --- | --- |
| Our DFT code | r2scan+rvv10 | 500 | Co1Ga3Cl6 | 21.204 | 12 | −23005.64199 | 4.8862 6.9909 | 0.003 | 0.0071 |
| Our DFT code | r2scan+rvv10 | 500 | Co1Ga3Cl6 | 21.204 | 34 | −23005.64203 | 4.9080 6.9688 | 0.003 | 0.0071 |
| Our DFT code | r2scan+rvv10 | 500 | Co1Ga3Cl6 | 21.204 | 50 | −23005.63932 | 4.9219 6.9432 | −0.006 | 0.0002 |
| Our DFT code | r2scan+rvv10 | 500 | Co1Ga3Cl6 | 21.416 | 50 | −23005.63475 | 4.7866 6.8066 | −0.378 | 0.0003 |
| Our DFT code | r2scan+rvv10 | 500 | Co1Ga3Cl6 | 21.416 | 50 | −23005.63387 | 4.7885 6.7698 | −0.373 | 0.0005 |
| Our DFT code | r2scan+rvv10 | 500 | Co1Ga3Cl6 | 21.416 | 50 | −23005.63540 | 4.7950 6.8008 | −0.292 | 0.0009 |
| Our DFT code | r2scan+rvv10 | 500 | Co1Ga3Cl6 | 21.204 | 50 | −23005.63930 | 4.9149 6.9531 | −0.007 | 0.0024 |
| Our DFT code | r2scan+rvv10 | 500 | Co1Ga3Cl6 | 21.204 | 50 | −23005.63759 | 4.9177 6.9223 | −0.005 | 0.0003 |
| Our DFT code | r2scan+rvv10 | 500 | Co1Ga3Cl6 | 21.200 | 50 | −23005.63977 | 4.9213 6.9547 | 0.002 | 0.0016 |
| Our DFT code | r2scan+rvv10 | 500 | Co1Ga3Cl6 | 21.186 | 50 | −23005.60515 | 4.9601 6.9093 | 0.047 | 0.0007 |
| Our DFT code | r2scan+rvv10 | 500 | Co1Ga3Cl6 | 21.219 | 50 | −23005.60522 | 4.9402 6.8883 | −0.003 | 0.0006 |
| Our DFT code | r2scan+rvv10 | 500 | Co1Ga3Cl6 | 21.244 | 50 | −23005.49372 | 4.9621 6.7881 | 0.037 | 0.0010 |
| Our DFT code | r2scan+rvv10 | 500 | Co1Ga3Cl6 | 21.273 | 50 | −23005.49371 | 4.9454 6.7739 | −0.002 | 0.0017 |
| Our DFT code | r2scan+rvv10 | 500 | Co1Ga3Cl6 | 21.327 | 50 | −23005.30910 | 4.9440 6.6506 | 0.050 | 0.0006 |
| Our DFT code | r2scan+rvv10 | 500 | Co1Ga3Cl6 | 21.363 | 50 | −23005.30880 | 4.9233 6.6325 | −0.002 | 0.0016 |
| Our DFT code | r2scan+rvv10 | 500 | Co1Ga3Cl6 | 21.452 | 50 | −23005.05536 | 4.8931 6.4866 | 0.033 | 0.0075 |
| Our DFT code | r2scan+rvv10 | 500 | Co1Ga3Cl6 | 21.475 | 50 | −23005.05517 | 4.8817 6.4772 | 0.004 | 0.0045 |
| Our DFT code | r2scan+rvv10 | 500 | Co1Ga3Cl6 | 21.587 | 50 | −23004.73979 | 4.8332 6.3273 | 0.045 | 0.0102 |
| Our DFT code | r2scan+rvv10 | 500 | Co1Ga3Cl6 | 21.619 | 50 | −23004.74155 | 4.8188 6.3133 | −0.002 | 0.0054 |
| Our DFT code | r2scan+rvv10 | 500 | Co1Ga3Cl6 | 21.762 | 50 | −23004.38254 | 4.7523 6.1591 | 0.142 | 0.0038 |
| Our DFT code | r2scan+rvv10 | 500 | Co1Ga3Cl6 | 21.855 | 50 | −23004.39647 | 4.7097 6.0697 | 0.089 | 0.0076 |
| Our DFT code | r2scan+rvv10 | 500 | Co1Ga3Cl6 | 21.947 | 50 | −23004.40533 | 4.6619 5.9965 | 0.007 | 0.0042 |
| Our DFT code | r2scan+rvv10 | 500 | Co1Ga3Cl6 | 22.276 | 50 | −23004.09968 | 4.4922 5.7676 | 0.269 | 0.0135 |
| Our DFT code | r2scan+rvv10 | 500 | Co1Ga3Cl6 | 22.593 | 50 | −23004.13225 | 4.3295 5.5619 | 0.010 | 0.0089 |
| Our DFT code | r2scan+rvv10 | 500 | Co1Ga3Cl6 | 22.627 | 50 | −23004.16044 | 4.3868 5.6180 | 0.470 | 0.0062 |
| Our DFT code | r2scan+rvv10 | 500 | Co1Ga3Cl6 | 22.810 | 50 | −23004.20308 | 4.3278 5.5643 | 0.441 | 0.0068 |
| Our DFT code | r2scan+rvv10 | 500 | Co1Ga3Cl6 | 23.028 | 50 | −23004.25321 | 4.2399 5.4846 | 0.363 | 0.0113 |
| Our DFT code | r2scan+rvv10 | 500 | Co1Ga3Cl6 | 23.286 | 50 | −23004.30342 | 4.1257 5.3795 | 0.298 | 0.0104 |
| Our DFT code | r2scan+rvv10 | 500 | Co1Ga3Cl6 | 23.672 | 50 | −23004.35080 | 3.9434 5.1998 | 0.222 | 0.0105 |
| Our DFT code | r2scan+rvv10 | 500 | Co1Ga3Cl6 | 24.076 | 50 | −23004.37991 | 3.7507 4.9907 | 0.145 | 0.0099 |
| Our DFT code | r2scan+rvv10 | 500 | Co1Ga3Cl6 | 24.416 | 50 | −23004.39871 | 3.5842 4.7941 | 0.044 | 0.0116 |
| Our DFT code | r2scan+rvv10 | 500 | Co1Ga3Cl6 | 24.658 | 50 | −23004.41245 | 3.4545 4.6333 | −0.074 | 0.0060 |
| Our DFT code | r2scan+rvv10 | 500 | Co1Ga3Cl6 | 24.768 | 50 | −23004.42196 | 3.3782 4.5329 | −0.187 | 0.0043 |
| Our DFT code | r2scan+rvv10 | 500 | Co1Ga3Cl6 | 24.673 | 50 | −23004.41905 | 3.3935 4.5440 | −0.227 | 0.0062 |
| Our DFT code | r2scan+rvv10 | 500 | Co1Ga3Cl6 | 24.533 | 50 | −23004.42358 | 3.4701 4.6079 | −0.110 | 0.0023 |
| Our DFT code | r2scan+rvv10 | 500 | Co1Ga3Cl6 | 22.111 | 50 | −23004.24661 | 4.5778 5.8683 | 0.152 | 0.0074 |
| Our DFT code | r2scan+rvv10 | 500 | Co1Ga3Cl6 | 22.287 | 50 | −23004.26504 | 4.4855 5.7441 | 0.034 | 0.0052 |
| Our DFT code | r2scan+rvv10 | 500 | Co1Ga3Cl6 | 22.319 | 50 | −23004.26538 | 4.4686 5.7252 | 0.007 | 0.0112 |
| Our DFT code | r2scan+rvv10 | 500 | Co1Ga3Cl6 | 21.783 | 50 | −23004.57384 | 4.7424 6.1602 | −0.070 | 0.0059 |
| Our DFT code | r2scan+rvv10 | 500 | Co1Ga3Cl6 | 21.739 | 50 | −23004.57076 | 4.7644 6.1996 | −0.021 | 0.0032 |
| Our DFT code | r2scan+rvv10 | 500 | Co1Ga3Cl6 | 22.133 | 50 | −23004.33298 | 4.5661 5.8525 | 0.001 | 0.0039 |
